# A search for the voltage window for S1: Dy5Al2N3F12

Its self-consistent runs, the preliminary ones and those for corrections included. Energies and band edges depend on the cutoff and k-points, and different programs and functionals share no zero
| Program | Functional | Cutoff (eV) | Cell | Å³/atom | k-points | Energy (eV) | Pressure (GPa) | Largest force (eV/Å) |
| --- | --- | --- | --- | --- | --- | --- | --- | --- |
| VASP | r2scan+rvv10 (spin) | 500 | Al2N2 | 10.408 | 21 | −38.05245 |  | 0.0016 |
| VASP | r2scan+rvv10 | 600 | Al2N2 | 10.348 | 15 | −38.04971 | 0.057 | 0.0006 |
| VASP | r2scan+rvv10 | 600 | Al2N2 | 10.348 | 56 | −38.05494 | 0.065 | 0.0033 |
| VASP | r2scan+rvv10 (spin, 4f in the core) | 500 | Dy2Al4 | 19.892 | 8 | −93.77118 |  | 0.0000 |
| VASP | r2scan+rvv10 (4f in the core) | 600 | Dy2Al4 | 19.939 | 8 | −93.77164 | −0.011 | 0.0000 |
| VASP | r2scan+rvv10 (spin, 4f in the core) | 500 | Dy2Al4 | 19.939 | 16 | −93.70263 |  | 0.0000 |
| VASP | r2scan+rvv10 (4f in the core) | 500 | Dy2Al4 | 19.939 | 16 | −93.70263 |  | 0.0000 |
| VASP | r2scan+rvv10 (4f in the core) | 600 | Dy2Al4 | 19.939 | 20 | −93.69195 | −0.332 | 0.0000 |
| VASP | r2scan+rvv10 (spin) | 500 | Li1F1 | 8.176 | 20 | −13.27824 |  | 0.0000 |
| VASP | r2scan+rvv10 | 600 | Li1F1 | 7.865 | 16 | −13.28396 | 0.098 | 0.0000 |
| VASP | r2scan+rvv10 | 600 | Li1F1 | 7.865 | 56 | −13.28395 | −0.220 | 0.0000 |
| VASP | r2scan+rvv10 (spin, 4f in the core) | 500 | Li2Dy2F8 | 11.926 | 14 | −143.36256 |  | 0.0466 |
| VASP | r2scan+rvv10 (4f in the core) | 600 | Li2Dy2F8 | 11.715 | 10 | −143.35739 | 0.032 | 0.0031 |
| VASP | r2scan+rvv10 (4f in the core) | 600 | Li2Dy2F8 | 11.715 | 44 | −143.35741 | 0.027 | 0.0030 |
